# A search for spin spirals for F1: SrCoCu3O4

Its self-consistent runs, the preliminary ones and those for corrections included. Energies and band edges depend on the cutoff and k-points, and different programs and functionals share no zero. A gap that is reported also takes in k-points off these meshes
| Program | Functional | Cutoff (eV) | Cell | Å³/atom | k-points | Energy (eV) | Band edges on its mesh (eV) | Pressure (GPa) | Largest force (eV/Å) |
| --- | --- | --- | --- | --- | --- | --- | --- | --- | --- |
| Our DFT code | r2scan+rvv10 (spin) | 500 | Sr2Cu6Co2O8 | 13.492 | 152 | −61697.22503 | 9.7407 10.4052 | −0.081 | 0.0648 |
| Our DFT code | r2scan+rvv10 (spin) | 500 | Sr2Cu6Co2O8 | 13.492 | 86 | −61697.16567 | 9.7949 10.3200 | −0.068 | 0.0392 |
| Our DFT code | r2scan+rvv10 (spin) | 500 | Sr2Cu6Co2O8 | 13.492 | 152 | −61697.22528 | 9.7968 10.3596 | −0.084 | 0.0565 |
| Our DFT code | r2scan+rvv10 (spin) | 500 | Sr4Cu12Co4O16 | 13.492 | 48 | −123394.33019 | 9.8011 10.4861 | −0.064 | 0.0403 |
| Our DFT code | r2scan+rvv10 (spin) | 500 | Sr4Cu12Co4O16 | 13.492 | 48 | −123394.57028 | 9.7398 10.5421 | −0.106 | 0.0663 |
| Our DFT code | r2scan+rvv10 (spin) | 500 | Sr4Cu12Co4O16 | 13.492 | 76 | −123394.45945 | 9.7661 10.4940 | −0.090 | 0.0637 |
| Our DFT code | r2scan+rvv10 (spin) | 500 | Sr4Cu12Co4O16 | 13.492 | 74 | −123394.45506 | 9.7340 10.4730 | −0.084 | 0.0776 |
| Our DFT code | r2scan+rvv10 (spin) | 500 | Sr4Cu12Co4O16 | 13.492 | 74 | −123394.45525 | 9.7342 10.4710 | −0.084 | 0.0716 |
| Our DFT code | r2scan+rvv10 (spin) | 500 | Sr4Cu12Co4O16 | 13.492 | 76 | −123394.45087 | 9.7618 10.4059 | −0.080 | 0.0513 |
| Our DFT code | r2scan+rvv10 (spin) | 500 | Sr2Cu6Co2O8 | 13.492 | 86 | −61697.22914 | 9.7522 10.3643 | −0.083 | 0.0620 |
| Our DFT code | r2scan+rvv10 (spin) | 500 | Sr2Cu6Co2O8 | 13.492 | 86 | −61697.29283 | 9.8180 10.4063 | −0.103 | 0.0297 |
| Our DFT code | r2scan+rvv10 (spin) | 500 | Sr4Cu12Co4O16 | 13.492 | 48 | −123394.58566 | 9.8180 10.4063 | −0.103 | 0.0297 |
| Our DFT code | r2scan+rvv10 (spin) | 500 | Sr4Cu12Co4O16 | 13.492 | 74 | −123394.58565 | 9.8180 10.4173 | −0.103 | 0.0297 |
| Our DFT code | r2scan+rvv10 (spin) | 500 | Sr4Cu12Co4O16 | 13.492 | 74 | −123394.57073 | 9.7658 10.4802 | −0.100 | 0.0573 |
| Our DFT code | r2scan+rvv10 (spin) | 500 | Sr2Cu6Co2O8 | 13.492 | 146 | −61697.29283 | 9.8180 10.4172 | −0.103 | 0.0297 |
| Our DFT code | r2scan+rvv10 (spin) | 500 | Sr4Cu12Co4O16 | 13.492 | 71 | −123394.52620 | 9.7834 10.4977 | −0.107 | 0.0580 |
| Our DFT code | r2scan+rvv10 (spin) | 500 | Sr2Cu6Co2O8 | 13.492 | 141 | −61697.29283 | 9.8181 10.4177 | −0.103 | 0.0297 |
| Our DFT code | r2scan+rvv10 (spin) | 500 | Sr4Cu12Co4O16 | 13.492 | 76 | −123394.52090 | 9.7782 10.4090 | −0.095 | 0.0728 |
| Our DFT code | r2scan+rvv10 (spin) | 500 | Sr2Cu6Co2O8 | 13.492 | 89 | −61697.29285 | 9.8180 10.4063 | −0.103 | 0.0297 |
